# A search for the first reaction for F1-1: LiScAlPbBr9

Its self-consistent runs, the preliminary ones and those for corrections included. Energies and band edges depend on the cutoff and k-points, and different programs and functionals share no zero
| Program | Functional | Cutoff (eV) | Cell | Å³/atom | k-points | Energy (eV) | Pressure (GPa) | Largest force (eV/Å) |
| --- | --- | --- | --- | --- | --- | --- | --- | --- |
| VASP | r2scan+rvv10 (spin) | 500 | Pb4Br8 | 31.817 | 8 | −339.42451 |  | 0.0451 |
| VASP | r2scan+rvv10 | 600 | Pb4Br8 | 30.312 | 6 | −339.47095 | 0.033 | 0.0109 |
| VASP | r2scan+rvv10 | 600 | Pb4Br8 | 30.312 | 18 | −339.50761 | −0.004 | 0.0193 |
| VASP | r2scan+rvv10 (spin) | 500 | Sc2Br6 | 32.650 | 5 | −121.11673 |  | 0.0426 |
| VASP | r2scan+rvv10 | 600 | Sc2Br6 | 30.027 | 4 | −121.20577 | −0.030 | 0.0059 |
| VASP | r2scan+rvv10 | 600 | Sc2Br6 | 30.029 | 4 | −121.20600 | −0.002 | 0.0016 |
| VASP | r2scan+rvv10 | 600 | Sc2Br6 | 30.029 | 18 | −121.20633 | −0.000 | 0.0005 |
| VASP | r2scan+rvv10 (spin) | 500 | Li4Al4Br16 | 30.062 | 5 | −286.59195 |  | 0.0345 |
| VASP | r2scan+rvv10 | 600 | Li4Al4Br16 | 28.004 | 4 | −286.73912 | −0.002 | 0.0147 |
| VASP | r2scan+rvv10 | 600 | Li4Al4Br16 | 28.004 | 14 | −286.74334 | 0.012 | 0.0147 |
| VASP | r2scan+rvv10 (spin) | 500 | Li4S4 | 16.303 | 10 | −56.18971 |  | 0.0514 |
| VASP | r2scan+rvv10 | 600 | Li4S4 | 16.198 | 8 | −56.19936 | 0.004 | 0.0018 |
| VASP | r2scan+rvv10 | 600 | Li4S4 | 16.198 | 30 | −56.21606 | −0.087 | 0.0040 |
| VASP | r2scan+rvv10 (spin) | 500 | Li2S1 | 15.193 | 10 | −20.48585 |  | 0.0000 |
| VASP | r2scan+rvv10 | 600 | Li2S1 | 15.218 | 8 | −20.48852 | 0.004 | 0.0000 |
| VASP | r2scan+rvv10 | 600 | Li2S1 | 15.218 | 22 | −20.49586 | −0.152 | 0.0000 |
| VASP | r2scan+rvv10 (spin) | 500 | Li8S4 | 14.289 | 12 | −81.27542 |  | 0.0601 |
| VASP | r2scan+rvv10 | 600 | Li8S4 | 14.280 | 10 | −81.31997 | 0.006 | 0.0201 |
| VASP | r2scan+rvv10 | 600 | Li8S4 | 14.280 | 32 | −81.32052 | −0.051 | 0.0202 |
| VASP | r2scan+rvv10 (spin) | 500 | Li22S11 | 15.258 | 5 | −222.76905 |  | 0.1938 |
| VASP | r2scan+rvv10 | 600 | Li22S11 | 15.112 | 4 | −222.84904 | −0.061 | 0.0244 |
| VASP | r2scan+rvv10 | 600 | Li22S11 | 15.112 | 10 | −222.90225 | −0.169 | 0.0245 |
| VASP | r2scan+rvv10 (spin) | 500 | Al16S24 | 18.588 | 3 | −345.13792 |  | 0.0404 |
| VASP | r2scan+rvv10 | 600 | Al16S24 | 18.394 | 3 | −345.16233 | −0.007 | 0.0028 |
| VASP | r2scan+rvv10 | 600 | Al16S24 | 18.394 | 6 | −345.23960 | 0.038 | 0.0178 |
| VASP | r2scan+rvv10 (spin) | 500 | Li1Br1 | 20.878 | 10 | −20.60768 |  | 0.0000 |
| VASP | r2scan+rvv10 | 600 | Li1Br1 | 20.242 | 8 | −20.60864 | 0.021 | 0.0000 |
| VASP | r2scan+rvv10 | 600 | Li1Br1 | 20.242 | 29 | −20.61835 | −0.082 | 0.0000 |
| VASP | r2scan+rvv10 (spin) | 500 | Li1Al5S8 | 17.903 | 4 | −118.57695 |  | 0.0474 |
| VASP | r2scan+rvv10 | 600 | Li1Al5S8 | 17.709 | 3 | −118.60900 | 0.046 | 0.0016 |
| VASP | r2scan+rvv10 | 600 | Li1Al5S8 | 17.709 | 10 | −118.61395 | 0.059 | 0.0029 |
